# A pull to the peak of the stress for F1-1: Rb2Sr2AsN

Its self-consistent runs, the preliminary ones and those for corrections included. Energies and band edges depend on the cutoff and k-points, and different programs and functionals share no zero
| Program | Functional | Cutoff (eV) | Cell | Å³/atom | k-points | Energy (eV) | Pressure (GPa) | Largest force (eV/Å) |
| --- | --- | --- | --- | --- | --- | --- | --- | --- |
| Our DFT code | r2scan+rvv10 | 500 | Rb16Sr16As8N8 | 40.317 | 11 | −151296.47454 | −0.000 | 0.0021 |
| Our DFT code | r2scan+rvv10 | 500 | Rb16Sr16As8N8 | 40.317 | 31 | −151296.48053 | −0.000 | 0.0087 |
| Our DFT code | r2scan+rvv10 | 500 | Rb16Sr16As8N8 | 40.493 | 26 | −151296.44300 | −0.064 | 0.0014 |
| Our DFT code | r2scan+rvv10 | 500 | Rb16Sr16As8N8 | 40.899 | 26 | −151296.43675 | −0.182 | 0.0016 |
| Our DFT code | r2scan+rvv10 | 500 | Rb16Sr16As8N8 | 40.899 | 26 | −151296.43400 | −0.166 | 0.0009 |
| Our DFT code | r2scan+rvv10 | 500 | Rb16Sr16As8N8 | 40.491 | 26 | −151296.44193 | −0.071 | 0.0021 |
| Our DFT code | r2scan+rvv10 | 500 | Rb16Sr16As8N8 | 40.491 | 26 | −151296.43725 | −0.064 | 0.0019 |
| Our DFT code | r2scan+rvv10 | 500 | Rb16Sr16As8N8 | 40.491 | 26 | −151296.42658 | −0.059 | 0.0019 |
| Our DFT code | r2scan+rvv10 | 500 | Rb16Sr16As8N8 | 40.540 | 26 | −151296.44486 | −0.084 | 0.0005 |
| Our DFT code | r2scan+rvv10 | 500 | Rb16Sr16As8N8 | 41.185 | 26 | −151296.24323 | −0.294 | 0.0012 |
| Our DFT code | r2scan+rvv10 | 500 | Rb16Sr16As8N8 | 41.102 | 26 | −151296.24450 | −0.273 | 0.0005 |
| Our DFT code | r2scan+rvv10 | 500 | Rb16Sr16As8N8 | 41.781 | 26 | −151295.84371 | −0.291 | 0.0009 |
| Our DFT code | r2scan+rvv10 | 500 | Rb16Sr16As8N8 | 41.373 | 26 | −151295.91041 | −0.155 | 0.0002 |
| Our DFT code | r2scan+rvv10 | 500 | Rb16Sr16As8N8 | 41.282 | 26 | −151295.95613 | −0.124 | 0.0006 |
| Our DFT code | r2scan+rvv10 | 500 | Rb16Sr16As8N8 | 41.583 | 26 | −151295.96889 | −0.186 | 0.0011 |
| Our DFT code | r2scan+rvv10 | 500 | Rb16Sr16As8N8 | 41.764 | 26 | −151295.97083 | −0.231 | 0.0006 |
